# A comparison of methods: NaZn2AsSe

The nominal charges in NaZn2AsSe are Na +1, Zn +2, As -3 and Se -2.

VASP's OUTCAR for polymorph F1, relaxed in r2SCAN
  FREE ENERGIE OF THE ION-ELECTRON SYSTEM (eV)
  ---------------------------------------------------
  free  energy   TOTEN  =      -107.7864651755 eV
  energy  without entropy=     -107.7864651755  energy(sigma->0) =     -107.78646518
  in kB       -0.5741547     -0.5741547      0.7024793      0.0000000     -0.0000000      0.0000000
  external PRESSURE =      -0.1486100 kB  Pullay stress =       0.0000000 kB
 VOLUME and BASIS-vectors are now :
 -----------------------------------------------------------------------------
  energy-cutoff  :      600.00
  volume of cell :      214.61
      direct lattice vectors                 reciprocal lattice vectors
     4.111646573  0.000000000  0.000000000     0.243211566  0.140418263  0.000000000
    -2.055823286  3.560790383  0.000000000    -0.000000000  0.280836526  0.000000000
     0.000000000  0.000000000 14.658507821     0.000000000  0.000000000  0.068219768
  length of vectors
     4.111646573  4.111646573 14.658507821     0.280836526  0.280836526  0.068219768

VASP's OUTCAR for polymorph F1, relaxed in r2SCAN+D3(BJ)
  FREE ENERGIE OF THE ION-ELECTRON SYSTEM (eV)
  ---------------------------------------------------
  free  energy   TOTEN  =      -109.3327818706 eV
  energy  without entropy=     -109.3327818706  energy(sigma->0) =     -109.33278187
 Edisp (eV)   -1.56417
  in kB      -1.62940    -1.62940    -0.47918     0.00000     0.00000     0.00000
  external pressure =       -1.25 kB  Pullay stress =        0.00 kB
 VOLUME and BASIS-vectors are now :
 -----------------------------------------------------------------------------
  energy-cutoff  :      600.00
  volume of cell :      209.21
      direct lattice vectors                 reciprocal lattice vectors
     4.089992804  0.000000000  0.000000000     0.244499208  0.141161683  0.000000000
    -2.044996402  3.542037670  0.000000000    -0.000000000  0.282323367  0.000000000
     0.000000000  0.000000000 14.441235767     0.000000000  0.000000000  0.069246152
  length of vectors
     4.089992804  4.089992804 14.441235767     0.282323367  0.282323367  0.069246152

VASP's OUTCAR for polymorph F1, relaxed in r2SCAN+D4
  FREE ENERGIE OF THE ION-ELECTRON SYSTEM (eV)
  ---------------------------------------------------
  free  energy   TOTEN  =      -108.6822981836 eV
  energy  without entropy=     -108.6822981836  energy(sigma->0) =     -108.68229818
  Edisp (eV):   -0.90200
  in kB      -0.63872    -0.63872     0.63216     0.00000    -0.00000     0.00000
  external pressure =       -0.22 kB  Pullay stress =        0.00 kB
 VOLUME and BASIS-vectors are now :
 -----------------------------------------------------------------------------
  energy-cutoff  :      600.00
  volume of cell :      211.39
      direct lattice vectors                 reciprocal lattice vectors
     4.098737237  0.000000000  0.000000000     0.243977582  0.140860523  0.000000000
    -2.049368618  3.549610570  0.000000000    -0.000000000  0.281721045  0.000000000
     0.000000000  0.000000000 14.529915479     0.000000000  0.000000000  0.068823525
  length of vectors
     4.098737237  4.098737237 14.529915479     0.281721045  0.281721045  0.068823525

VASP's OUTCAR for polymorph F2, relaxed in r2SCAN
  FREE ENERGIE OF THE ION-ELECTRON SYSTEM (eV)
  ---------------------------------------------------
  free  energy   TOTEN  =      -323.23472700 eV
  energy  without entropy=     -323.23472700  energy(sigma->0) =     -323.23472700
  in kB      -2.59517    -2.59494     0.89854    -0.00000     0.00000     0.00173
  external pressure =       -1.43 kB  Pullay stress =        0.00 kB
 VOLUME and BASIS-vectors are now :
 -----------------------------------------------------------------------------
  energy-cutoff  :      600.00
  volume of cell :      646.71
      direct lattice vectors                 reciprocal lattice vectors
     3.560019576 -2.055570068  0.000508354     0.140447590 -0.243241526  0.007536508
     3.560019576  2.055570068  0.000508354     0.140450821  0.243241526 -0.015094497
     1.188926013  2.055570068 44.187336652    -0.000003232  0.000000000  0.022631005
  length of vectors
     4.110852460  4.110852460 44.251097543     0.280978228  0.281284050  0.022631005

VASP's OUTCAR for polymorph F2, relaxed in r2SCAN+D3(BJ)
  FREE ENERGIE OF THE ION-ELECTRON SYSTEM (eV)
  ---------------------------------------------------
  free  energy   TOTEN  =      -327.85862932 eV
  energy  without entropy=     -327.85862932  energy(sigma->0) =     -327.85862932
 Edisp (eV)   -4.68650
  in kB      -2.21519    -2.21329     1.51628    -0.00000     0.00000     0.00731
  external pressure =       -0.97 kB  Pullay stress =        0.00 kB
 VOLUME and BASIS-vectors are now :
 -----------------------------------------------------------------------------
  energy-cutoff  :      600.00
  volume of cell :      628.50
      direct lattice vectors                 reciprocal lattice vectors
     3.539678520 -2.043720048  0.000196842     0.141255339 -0.244651903  0.007678521
     3.539678520  2.043720048  0.000196842     0.141256619  0.244651903 -0.015341686
     1.178318727  2.043720048 43.440162566    -0.000001280  0.000000000  0.023020206
  length of vectors
     4.087311549  4.087311549 43.504171644     0.282606766  0.282919341  0.023020206

VASP's OUTCAR for polymorph F2, relaxed in r2SCAN+D4
  FREE ENERGIE OF THE ION-ELECTRON SYSTEM (eV)
  ---------------------------------------------------
  free  energy   TOTEN  =      -325.91628266 eV
  energy  without entropy=     -325.91628266  energy(sigma->0) =     -325.91628266
  Edisp (eV):   -2.69922
  in kB      -2.15500    -2.15742     1.50645    -0.00000     0.00000     0.00041
  external pressure =       -0.94 kB  Pullay stress =        0.00 kB
 VOLUME and BASIS-vectors are now :
 -----------------------------------------------------------------------------
  energy-cutoff  :      600.00
  volume of cell :      636.62
      direct lattice vectors                 reciprocal lattice vectors
     3.548908513 -2.049141872  0.000359645     0.140887617 -0.244004579  0.007614069
     3.548908513  2.049141872  0.000359645     0.140889932  0.244004579 -0.015232265
     1.183397015  2.049141872 43.770818251    -0.000002315 -0.000000000  0.022846334
  length of vectors
     4.098015882  4.098015882 43.834734415     0.281860833  0.282170568  0.022846334

VASP's OUTCAR for polymorph F2, relaxed in r2SCAN+rVV10
  FREE ENERGIE OF THE ION-ELECTRON SYSTEM (eV)
  ---------------------------------------------------
  free  energy   TOTEN  =      -312.75327976 eV
  energy  without entropy=     -312.75327976  energy(sigma->0) =     -312.75327976
  in kB      -0.62869    -0.63268     3.05020    -0.00000     0.00000     0.00224
  external pressure =        0.60 kB  Pullay stress =        0.00 kB
 VOLUME and BASIS-vectors are now :
 -----------------------------------------------------------------------------
  energy-cutoff  :      600.00
  volume of cell :      634.18
      direct lattice vectors                 reciprocal lattice vectors
     3.546651034 -2.047864319  0.000322499     0.140977371 -0.244156801  0.007635207
     3.546651034  2.047864319  0.000322499     0.140979454  0.244156801 -0.015270133
     1.182187983  2.047864319 43.658047890    -0.000002083  0.000000000  0.022905341
  length of vectors
     4.095422070  4.095422070 43.722036346     0.282038045  0.282348945  0.022905341

VASP's OUTCAR for polymorph F2-1, relaxed in r2SCAN
  FREE ENERGIE OF THE ION-ELECTRON SYSTEM (eV)
  ---------------------------------------------------
  free  energy   TOTEN  =      -323.2344476532 eV
  energy  without entropy=     -323.2344476532  energy(sigma->0) =     -323.23444765
  in kB       -1.9426366     -1.9103456      1.5255127      0.0005868      0.0013961      0.0023673
  external PRESSURE =      -0.7758232 kB  Pullay stress =       0.0000000 kB
 VOLUME and BASIS-vectors are now :
 -----------------------------------------------------------------------------
  energy-cutoff  :      600.00
  volume of cell :      646.14
      direct lattice vectors                 reciprocal lattice vectors
     4.111451865  0.000049518 -0.000032978     0.243224835 -0.140420065  0.007464757
     2.055696118  3.560699495 -0.000360756    -0.000003502  0.280844203 -0.014938860
     0.000828387  2.347730334 44.136330331     0.000000182  0.000002191  0.022656955
  length of vectors
     4.111451865  4.111504293 44.198727283     0.280948105  0.281241241  0.022656955

VASP's OUTCAR for polymorph F2-1, relaxed in r2SCAN+D3(BJ)
  FREE ENERGIE OF THE ION-ELECTRON SYSTEM (eV)
  ---------------------------------------------------
  free  energy   TOTEN  =      -327.8577337356 eV
  energy  without entropy=     -327.8577337356  energy(sigma->0) =     -327.85773374
 Edisp (eV)   -4.68544
  in kB      -2.23136    -2.17490     1.69115    -0.00200    -0.01092    -0.00325
  external pressure =       -0.91 kB  Pullay stress =        0.00 kB
 VOLUME and BASIS-vectors are now :
 -----------------------------------------------------------------------------
  energy-cutoff  :      600.00
  volume of cell :      628.44
      direct lattice vectors                 reciprocal lattice vectors
     4.088432279  0.000065278 -0.000026141     0.244594835 -0.141219418  0.007604155
     2.044200391  3.540597516  0.000034487    -0.000004607  0.282441011 -0.015218616
     0.000904134  2.339285982 43.414612433     0.000000147 -0.000000309  0.023033736
  length of vectors
     4.088432279  4.088347590 43.477590003     0.282537396  0.282850722  0.023033736

VASP's OUTCAR for polymorph F2-1, relaxed in r2SCAN+D4
  FREE ENERGIE OF THE ION-ELECTRON SYSTEM (eV)
  ---------------------------------------------------
  free  energy   TOTEN  =      -325.9163452458 eV
  energy  without entropy=     -325.9163452458  energy(sigma->0) =     -325.91634525
  Edisp (eV):   -2.69690
  in kB      -2.34595    -2.27972     1.46166     0.00133    -0.00213     0.00200
  external pressure =       -1.05 kB  Pullay stress =        0.00 kB
 VOLUME and BASIS-vectors are now :
 -----------------------------------------------------------------------------
  energy-cutoff  :      600.00
  volume of cell :      637.00
      direct lattice vectors                 reciprocal lattice vectors
     4.099517907  0.000068848 -0.000009969     0.243933505 -0.140842106  0.007533895
     2.049746103  3.550079195 -0.000148760    -0.000004767  0.281685978 -0.015079949
     0.001082402  2.343184884 43.769531633     0.000000056  0.000000925  0.022846894
  length of vectors
     4.099517907  4.099331823 43.832207519     0.281774401  0.282089338  0.022846894

VASP's OUTCAR for polymorph F2-2, relaxed in r2SCAN
  FREE ENERGIE OF THE ION-ELECTRON SYSTEM (eV)
  ---------------------------------------------------
  free  energy   TOTEN  =      -323.23367116 eV
  energy  without entropy=     -323.23367116  energy(sigma->0) =     -323.23367116
  in kB      -2.73850    -2.73735     0.79451     0.00000     0.00000    -0.00691
  external pressure =       -1.56 kB  Pullay stress =        0.00 kB
 VOLUME and BASIS-vectors are now :
 -----------------------------------------------------------------------------
  energy-cutoff  :      600.00
  volume of cell :      646.54
      direct lattice vectors                 reciprocal lattice vectors
     0.000000000 -4.112221507  0.000000000    -0.140393963 -0.243177562 -0.007484925
    -3.561417640  2.056110753  0.000205467    -0.280787927 -0.000000000 -0.014969849
     2.353617940  0.000000000-44.146570155    -0.000001307 -0.000000000 -0.022651886
  length of vectors
     4.112221507  4.112333532 44.209265701     0.280894670  0.281186693  0.022651886

VASP's OUTCAR for polymorph F2-2, relaxed in r2SCAN+D3(BJ)
  FREE ENERGIE OF THE ION-ELECTRON SYSTEM (eV)
  ---------------------------------------------------
  free  energy   TOTEN  =      -327.85301637 eV
  energy  without entropy=     -327.85301637  energy(sigma->0) =     -327.85301637
 Edisp (eV)   -4.68744
  in kB      -1.72996    -1.70830     1.90160     0.00000     0.00000     0.00085
  external pressure =       -0.51 kB  Pullay stress =        0.00 kB
 VOLUME and BASIS-vectors are now :
 -----------------------------------------------------------------------------
  energy-cutoff  :      600.00
  volume of cell :      627.94
      direct lattice vectors                 reciprocal lattice vectors
     0.000000000 -4.087486824  0.000000000    -0.141242415 -0.244649107 -0.007621616
    -3.540034026  2.043743412  0.000387806    -0.282484830 -0.000000000 -0.015243233
     2.341746219  0.000000000-43.396817748    -0.000002524 -0.000000000 -0.023043300
  length of vectors
     4.087486824  4.087631122 43.459953589     0.282596345  0.282895803  0.023043301

VASP's OUTCAR for polymorph F2-2, relaxed in r2SCAN+D4
  FREE ENERGIE OF THE ION-ELECTRON SYSTEM (eV)
  ---------------------------------------------------
  free  energy   TOTEN  =      -325.91302853 eV
  energy  without entropy=     -325.91302853  energy(sigma->0) =     -325.91302853
  Edisp (eV):   -2.69678
  in kB      -2.18629    -2.19161     1.46807     0.00000     0.00000    -0.01166
  external pressure =       -0.97 kB  Pullay stress =        0.00 kB
 VOLUME and BASIS-vectors are now :
 -----------------------------------------------------------------------------
  energy-cutoff  :      600.00
  volume of cell :      636.90
      direct lattice vectors                 reciprocal lattice vectors
     0.000000000 -4.099619988  0.000000000    -0.140825907 -0.243925047 -0.007551146
    -3.550493269  2.049809994  0.000190186    -0.281651815 -0.000000000 -0.015102292
     2.346218023  0.000000000-43.756045104    -0.000001224 -0.000000000 -0.022854051
  length of vectors
     4.099619988  4.099722368 43.818902566     0.281759445  0.282056420  0.022854051

VASP's OUTCAR for polymorph F2-2, relaxed in r2SCAN+rVV10
  FREE ENERGIE OF THE ION-ELECTRON SYSTEM (eV)
  ---------------------------------------------------
  free  energy   TOTEN  =      -312.74841553 eV
  energy  without entropy=     -312.74841553  energy(sigma->0) =     -312.74841553
  in kB      -2.97122    -2.97348     0.75799    -0.00000    -0.00000    -0.01516
  external pressure =       -1.73 kB  Pullay stress =        0.00 kB
 VOLUME and BASIS-vectors are now :
 -----------------------------------------------------------------------------
  energy-cutoff  :      600.00
  volume of cell :      635.51
      direct lattice vectors                 reciprocal lattice vectors
    -0.000000000 -4.098086407  0.000000000    -0.140876213 -0.244016329 -0.007602813
    -3.549149362  2.049043203 -0.001220615    -0.281760296  0.000000000  0.007680950
    -1.191127901  2.049043203-43.694143539     0.000007871 -0.000000000 -0.022886577
  length of vectors
     4.098086407  4.098175293 43.758376836     0.281865001  0.281864970  0.022886578

VASP's OUTCAR for polymorph F3, relaxed in r2SCAN
  FREE ENERGIE OF THE ION-ELECTRON SYSTEM (eV)
  ---------------------------------------------------
  free  energy   TOTEN  =      -646.5820262569 eV
  energy  without entropy=     -646.5820262569  energy(sigma->0) =     -646.58202626
  in kB        1.0471366      1.0417160      0.7891071      0.0004241     -0.0121882      0.0082136
  external PRESSURE =       0.9593199 kB  Pullay stress =       0.0000000 kB
 VOLUME and BASIS-vectors are now :
 -----------------------------------------------------------------------------
  energy-cutoff  :      600.00
  volume of cell :     1288.91
      direct lattice vectors                 reciprocal lattice vectors
     7.104546235 -0.000303693 -0.000010579     0.140758416  0.081245009  0.000009431
    -3.551982045  6.153871763  0.000162747     0.000006946  0.162503333  0.000005471
    -0.001402355 -0.000992570 29.481496281     0.000000050 -0.000000868  0.033919581
  length of vectors
     7.104546242  7.105400351 29.481496331     0.162522870  0.162503333  0.033919581

VASP's OUTCAR for polymorph F3, relaxed in r2SCAN+D3(BJ)
  FREE ENERGIE OF THE ION-ELECTRON SYSTEM (eV)
  ---------------------------------------------------
  free  energy   TOTEN  =      -655.8243502811 eV
  energy  without entropy=     -655.8243502811  energy(sigma->0) =     -655.82435028
 Edisp (eV)   -9.38449
  in kB       0.88213     0.89111     0.54884     0.00722    -0.01398    -0.00907
  external pressure =        0.77 kB  Pullay stress =        0.00 kB
 VOLUME and BASIS-vectors are now :
 -----------------------------------------------------------------------------
  energy-cutoff  :      600.00
  volume of cell :     1254.41
      direct lattice vectors                 reciprocal lattice vectors
     7.066787623 -0.000437466 -0.000047494     0.141512069  0.081686933  0.000008616
    -3.533221548  6.120850308  0.000308315     0.000010114  0.163381832  0.000002134
    -0.001547134 -0.000378752 29.001546594     0.000000232 -0.000001603  0.034480920
  length of vectors
     7.066787636  7.067422663 29.001546638     0.163396514  0.163381832  0.034480920

VASP's OUTCAR for polymorph F3, relaxed in r2SCAN+D4
  FREE ENERGIE OF THE ION-ELECTRON SYSTEM (eV)
  ---------------------------------------------------
  free  energy   TOTEN  =      -651.9364656364 eV
  energy  without entropy=     -651.9364656364  energy(sigma->0) =     -651.93646564
  Edisp (eV):   -5.40338
  in kB       1.14400     1.13612     0.85536     0.00037     0.00208     0.00478
  external pressure =        1.05 kB  Pullay stress =        0.00 kB
 VOLUME and BASIS-vectors are now :
 -----------------------------------------------------------------------------
  energy-cutoff  :      600.00
  volume of cell :     1269.89
      direct lattice vectors                 reciprocal lattice vectors
     7.084352309 -0.000374880 -0.000029493     0.141160476  0.081484743  0.000009840
    -3.541948315  6.135910755  0.000175794     0.000008624  0.162979969  0.000005414
    -0.001476370 -0.000970386 29.214697899     0.000000142 -0.000000898  0.034229346
  length of vectors
     7.084352319  7.084828770 29.214697953     0.162990931  0.162979970  0.034229346

VASP's OUTCAR for polymorph F3-6, relaxed in r2SCAN
  FREE ENERGIE OF THE ION-ELECTRON SYSTEM (eV)
  ---------------------------------------------------
  free  energy   TOTEN  =      -215.49286473 eV
  energy  without entropy=     -215.49286473  energy(sigma->0) =     -215.49286473
  in kB      -0.04898    -0.05261     0.90006    -0.00000     0.00000    -0.00834
  external pressure =        0.27 kB  Pullay stress =        0.00 kB
 VOLUME and BASIS-vectors are now :
 -----------------------------------------------------------------------------
  energy-cutoff  :      600.00
  volume of cell :      430.24
      direct lattice vectors                 reciprocal lattice vectors
     3.554134722 -2.052034701  0.000015878     0.140681167 -0.243660597  0.011301033
     3.554134722  2.052034701  0.000015878     0.140681318  0.243660597 -0.022601886
     1.184698942  2.052034701 29.495990108    -0.000000151 -0.000000000  0.033902920
  length of vectors
     4.103988309  4.103988309 29.591008608     0.281583719  0.282263290  0.033902920

VASP's OUTCAR for polymorph F3-6, relaxed in r2SCAN+D3(BJ)
  FREE ENERGIE OF THE ION-ELECTRON SYSTEM (eV)
  ---------------------------------------------------
  free  energy   TOTEN  =      -218.57522315 eV
  energy  without entropy=     -218.57522315  energy(sigma->0) =     -218.57522315
 Edisp (eV)   -3.12687
  in kB      -0.40602    -0.40099     0.71371    -0.00000     0.00000     0.00084
  external pressure =       -0.03 kB  Pullay stress =        0.00 kB
 VOLUME and BASIS-vectors are now :
 -----------------------------------------------------------------------------
  energy-cutoff  :      600.00
  volume of cell :      418.50
      direct lattice vectors                 reciprocal lattice vectors
     3.535217010 -2.041144787 -0.000022128     0.141434105 -0.244960575  0.011496512
     3.535217010  2.041144787 -0.000022128     0.141433889  0.244960575 -0.022988274
     1.178081054  2.041144787 28.998287576     0.000000216 -0.000000000  0.034484786
  length of vectors
     4.082160133  4.082160133 29.093896772     0.283092669  0.283791629  0.034484786

VASP's OUTCAR for polymorph F3-6, relaxed in r2SCAN+D4
  FREE ENERGIE OF THE ION-ELECTRON SYSTEM (eV)
  ---------------------------------------------------
  free  energy   TOTEN  =      -217.27967323 eV
  energy  without entropy=     -217.27967323  energy(sigma->0) =     -217.27967323
  Edisp (eV):   -1.79899
  in kB      -0.60684    -0.60572     0.42864    -0.00000     0.00000    -0.00163
  external pressure =       -0.26 kB  Pullay stress =        0.00 kB
 VOLUME and BASIS-vectors are now :
 -----------------------------------------------------------------------------
  energy-cutoff  :      600.00
  volume of cell :      424.10
      direct lattice vectors                 reciprocal lattice vectors
     3.544285487 -2.046338759 -0.000015315     0.141072207 -0.244338821  0.011402521
     3.544285487  2.046338759 -0.000015315     0.141072059  0.244338821 -0.022801149
     1.181159581  2.046338759 29.236623828     0.000000148 -0.000000000  0.034203670
  length of vectors
     4.092610650  4.092610650 29.331941857     0.282370049  0.283059495  0.034203670

VASP's OUTCAR for polymorph F3-6, relaxed in r2SCAN+rVV10
  FREE ENERGIE OF THE ION-ELECTRON SYSTEM (eV)
  ---------------------------------------------------
  free  energy   TOTEN  =      -208.50696764 eV
  energy  without entropy=     -208.50696764  energy(sigma->0) =     -208.50696764
  in kB      -0.56590    -0.56375     0.55075     0.00000    -0.00000    -0.00370
  external pressure =       -0.19 kB  Pullay stress =        0.00 kB
 VOLUME and BASIS-vectors are now :
 -----------------------------------------------------------------------------
  energy-cutoff  :      600.00
  volume of cell :      422.41
      direct lattice vectors                 reciprocal lattice vectors
     0.000000000 -4.090554570  0.000000000    -0.141142276 -0.244465630 -0.011465281
    -3.542464209  2.045277285 -0.000744687    -0.282291764 -0.000000000  0.011374154
    -1.174547974  2.045277285-29.150757607     0.000007211  0.000000000 -0.034304716
  length of vectors
     4.090554570  4.090502707 29.246014963     0.282517325  0.282520816  0.034304717

VASP's OUTCAR for polymorph S306, relaxed in r2SCAN
  FREE ENERGIE OF THE ION-ELECTRON SYSTEM (eV)
  ---------------------------------------------------
  free  energy   TOTEN  =      -161.55816428 eV
  energy  without entropy=     -161.55816428  energy(sigma->0) =     -161.55816428
  in kB      -0.83460    -0.83460     0.06606    -0.00000    -0.00000     0.00000
  external pressure =       -0.53 kB  Pullay stress =        0.00 kB
 VOLUME and BASIS-vectors are now :
 -----------------------------------------------------------------------------
  energy-cutoff  :      600.00
  volume of cell :      324.78
      direct lattice vectors                 reciprocal lattice vectors
    -2.051186796  3.552759746  0.000000000    -0.243761320  0.140735663  0.014958364
     2.051186796  3.552759746  0.000000000     0.243761320  0.140735663 -0.029916729
    -2.051186796 -1.184253249-22.284076156     0.000000000  0.000000000 -0.044875093
  length of vectors
     4.102373592  4.102373592 22.409593328     0.281868516  0.283056741  0.044875093

VASP's OUTCAR for polymorph S306, relaxed in r2SCAN+D3(BJ)
  FREE ENERGIE OF THE ION-ELECTRON SYSTEM (eV)
  ---------------------------------------------------
  free  energy   TOTEN  =      -163.85698794 eV
  energy  without entropy=     -163.85698794  energy(sigma->0) =     -163.85698794
 Edisp (eV)   -2.33119
  in kB      -0.62186    -0.62186     0.36646     0.00000     0.00000     0.00000
  external pressure =       -0.29 kB  Pullay stress =        0.00 kB
 VOLUME and BASIS-vectors are now :
 -----------------------------------------------------------------------------
  energy-cutoff  :      600.00
  volume of cell :      315.61
      direct lattice vectors                 reciprocal lattice vectors
    -2.039250151  3.532084870  0.000000000    -0.245188164  0.141559452  0.015214783
     2.039250151  3.532084870 -0.000000000     0.245188164  0.141559452 -0.030429565
    -2.039250151 -1.177361623-21.908517545    -0.000000000  0.000000000 -0.045644348
  length of vectors
     4.078500301  4.078500301 22.034696789     0.283527431  0.284749491  0.045644348

VASP's OUTCAR for polymorph S306, relaxed in r2SCAN+D4
  FREE ENERGIE OF THE ION-ELECTRON SYSTEM (eV)
  ---------------------------------------------------
  free  energy   TOTEN  =      -162.89093961 eV
  energy  without entropy=     -162.89093961  energy(sigma->0) =     -162.89093961
  Edisp (eV):   -1.34133
  in kB      -0.66040    -0.66040     0.38076     0.00000     0.00000     0.00000
  external pressure =       -0.31 kB  Pullay stress =        0.00 kB
 VOLUME and BASIS-vectors are now :
 -----------------------------------------------------------------------------
  energy-cutoff  :      600.00
  volume of cell :      319.90
      direct lattice vectors                 reciprocal lattice vectors
    -2.045065651  3.542157613  0.000000000    -0.244490929  0.141156903  0.015096313
     2.045065651  3.542157613  0.000000000     0.244490929  0.141156903 -0.030192626
    -2.045065651 -1.180719204-22.080446708     0.000000000  0.000000000 -0.045288939
  length of vectors
     4.090131303  4.090131303 22.206362111     0.282717145  0.283923722  0.045288939

VASP's OUTCAR for polymorph S306, relaxed in r2SCAN+rVV10
  FREE ENERGIE OF THE ION-ELECTRON SYSTEM (eV)
  ---------------------------------------------------
  free  energy   TOTEN  =      -156.3079895637 eV
  energy  without entropy=     -156.3079895637  energy(sigma->0) =     -156.30798956
  in kB       -0.2302925     -0.2302925      0.6566337     -0.0000000      0.0000000      0.0000000
  external PRESSURE =       0.0653496 kB  Pullay stress =       0.0000000 kB
 VOLUME and BASIS-vectors are now :
 -----------------------------------------------------------------------------
  energy-cutoff  :      600.00
  volume of cell :      318.20
      direct lattice vectors                 reciprocal lattice vectors
    -2.042910723  3.538425167  0.000000000    -0.244748825  0.141305800  0.015144996
     2.042910723  3.538425167  0.000000000     0.244748825  0.141305800 -0.030289991
    -2.042910723 -1.179475056-22.009470457     0.000000000  0.000000000 -0.045434987
  length of vectors
     4.085821446  4.085821446 22.135524286     0.283017115  0.284230189  0.045434987

VASP's OUTCAR for polymorph S233, relaxed in r2SCAN
  FREE ENERGIE OF THE ION-ELECTRON SYSTEM (eV)
  ---------------------------------------------------
  free  energy   TOTEN  =      -107.74567814 eV
  energy  without entropy=     -107.74567814  energy(sigma->0) =     -107.74567814
  in kB      -0.34960    -0.34960     0.40313     0.00000     0.00000     0.00000
  external pressure =       -0.10 kB  Pullay stress =        0.00 kB
 VOLUME and BASIS-vectors are now :
 -----------------------------------------------------------------------------
  energy-cutoff  :      600.00
  volume of cell :      215.90
      direct lattice vectors                 reciprocal lattice vectors
     4.104386489  0.000000000  0.000000000     0.243641773  0.140666643 -0.000000000
    -2.052193244  3.554502966  0.000000000     0.000000000  0.281333286  0.000000000
     0.000000000  0.000000000 14.798933956     0.000000000 -0.000000000  0.067572435
  length of vectors
     4.104386489  4.104386489 14.798933956     0.281333286  0.281333286  0.067572435

VASP's OUTCAR for polymorph S233, relaxed in r2SCAN+D3(BJ)
  FREE ENERGIE OF THE ION-ELECTRON SYSTEM (eV)
  ---------------------------------------------------
  free  energy   TOTEN  =      -109.27971580 eV
  energy  without entropy=     -109.27971580  energy(sigma->0) =     -109.27971580
 Edisp (eV)   -1.55405
  in kB       0.13208     0.13208     0.56715     0.00000     0.00000     0.00000
  external pressure =        0.28 kB  Pullay stress =        0.00 kB
 VOLUME and BASIS-vectors are now :
 -----------------------------------------------------------------------------
  energy-cutoff  :      600.00
  volume of cell :      210.22
      direct lattice vectors                 reciprocal lattice vectors
     4.082566493  0.000000000  0.000000000     0.244943959  0.141418461 -0.000000000
    -2.041283247  3.535606296  0.000000000     0.000000000  0.282836921  0.000000000
     0.000000000  0.000000000 14.564005819     0.000000000 -0.000000000  0.068662428
  length of vectors
     4.082566493  4.082566493 14.564005819     0.282836921  0.282836921  0.068662428

VASP's OUTCAR for polymorph S233, relaxed in r2SCAN+D4
  FREE ENERGIE OF THE ION-ELECTRON SYSTEM (eV)
  ---------------------------------------------------
  free  energy   TOTEN  =      -108.63520099 eV
  energy  without entropy=     -108.63520099  energy(sigma->0) =     -108.63520099
  Edisp (eV):   -0.89343
  in kB      -1.20373    -1.20373    -0.71759    -0.00000     0.00000     0.00000
  external pressure =       -1.04 kB  Pullay stress =        0.00 kB
 VOLUME and BASIS-vectors are now :
 -----------------------------------------------------------------------------
  energy-cutoff  :      600.00
  volume of cell :      213.36
      direct lattice vectors                 reciprocal lattice vectors
     4.095118186  0.000000000  0.000000000     0.244193197  0.140985008  0.000000000
    -2.047559093  3.546476380  0.000000000     0.000000000  0.281970016  0.000000000
     0.000000000  0.000000000 14.690645422     0.000000000  0.000000000  0.068070529
  length of vectors
     4.095118186  4.095118186 14.690645422     0.281970016  0.281970016  0.068070529

VASP's OUTCAR for ZnSe, relaxed in r2SCAN
  FREE ENERGIE OF THE ION-ELECTRON SYSTEM (eV)
  ---------------------------------------------------
  free  energy   TOTEN  =       -24.9075963096 eV
  energy  without entropy=      -24.9075963096  energy(sigma->0) =      -24.90759631
  in kB       -0.4091728     -0.4091728     -0.4091728     -0.0000000     -0.0000000     -0.0000000
  external PRESSURE =      -0.4091728 kB  Pullay stress =       0.0000000 kB
 VOLUME and BASIS-vectors are now :
 -----------------------------------------------------------------------------
  energy-cutoff  :      600.00
  volume of cell :       45.52
      direct lattice vectors                 reciprocal lattice vectors
     0.000000000  2.833925397  2.833925397    -0.176433720  0.176433720  0.176433720
     2.833925397  0.000000000  2.833925397     0.176433720 -0.176433720  0.176433720
     2.833925397  2.833925397  0.000000000     0.176433720  0.176433720 -0.176433720
  length of vectors
     4.007775731  4.007775731  4.007775731     0.305592167  0.305592167  0.305592167

VASP's OUTCAR for ZnSe, relaxed in r2SCAN+D3(BJ)
  FREE ENERGIE OF THE ION-ELECTRON SYSTEM (eV)
  ---------------------------------------------------
  free  energy   TOTEN  =       -25.2159462909 eV
  energy  without entropy=      -25.2159462909  energy(sigma->0) =      -25.21594629
 Edisp (eV)   -0.31050
  in kB      -0.52633    -0.52633    -0.52633    -0.00000     0.00000     0.00000
  external pressure =       -0.53 kB  Pullay stress =        0.00 kB
 VOLUME and BASIS-vectors are now :
 -----------------------------------------------------------------------------
  energy-cutoff  :      600.00
  volume of cell :       44.79
      direct lattice vectors                 reciprocal lattice vectors
     0.000000000  2.818697651  2.818697651    -0.177386886  0.177386886  0.177386886
     2.818697651  0.000000000  2.818697651     0.177386886 -0.177386886  0.177386886
     2.818697651  2.818697651  0.000000000     0.177386886  0.177386886 -0.177386886
  length of vectors
     3.986240447  3.986240447  3.986240447     0.307243100  0.307243100  0.307243100

VASP's OUTCAR for ZnSe, relaxed in r2SCAN+D4
  FREE ENERGIE OF THE ION-ELECTRON SYSTEM (eV)
  ---------------------------------------------------
  free  energy   TOTEN  =       -25.1383653534 eV
  energy  without entropy=      -25.1383653534  energy(sigma->0) =      -25.13836535
  Edisp (eV):   -0.23174
  in kB      -0.51275    -0.51275    -0.51275    -0.00000    -0.00000     0.00000
  external pressure =       -0.51 kB  Pullay stress =        0.00 kB
 VOLUME and BASIS-vectors are now :
 -----------------------------------------------------------------------------
  energy-cutoff  :      600.00
  volume of cell :       45.01
      direct lattice vectors                 reciprocal lattice vectors
     0.000000000  2.823359872  2.823359872    -0.177093967  0.177093967  0.177093967
     2.823359872  0.000000000  2.823359872     0.177093967 -0.177093967  0.177093967
     2.823359872  2.823359872  0.000000000     0.177093967  0.177093967 -0.177093967
  length of vectors
     3.992833822  3.992833822  3.992833822     0.306735749  0.306735749  0.306735749

VASP's OUTCAR for NaZn4As3, relaxed in r2SCAN
  FREE ENERGIE OF THE ION-ELECTRON SYSTEM (eV)
  ---------------------------------------------------
  free  energy   TOTEN  =       -86.2042045422 eV
  energy  without entropy=      -86.2042045422  energy(sigma->0) =      -86.20420454
  in kB       -0.6227958     -0.6227958      1.1008769      0.0000000     -0.0000000     -0.0000000
  external PRESSURE =      -0.0482383 kB  Pullay stress =       0.0000000 kB
 VOLUME and BASIS-vectors are now :
 -----------------------------------------------------------------------------
  energy-cutoff  :      600.00
  volume of cell :      161.37
      direct lattice vectors                 reciprocal lattice vectors
    -2.068691400  3.583078610  0.000000000    -0.241698689  0.139544803  0.030622519
     2.068691400  3.583078610  0.000000000     0.241698689  0.139544803 -0.061245039
    -2.068691400 -1.194359537-10.885235416     0.000000000  0.000000000 -0.091867558
  length of vectors
     4.137382800  4.137382800 11.144250934     0.280764576  0.285730578  0.091867558

VASP's OUTCAR for NaZn4As3, relaxed in r2SCAN+D3(BJ)
  FREE ENERGIE OF THE ION-ELECTRON SYSTEM (eV)
  ---------------------------------------------------
  free  energy   TOTEN  =       -87.5341546747 eV
  energy  without entropy=      -87.5341546747  energy(sigma->0) =      -87.53415467
 Edisp (eV)   -1.34455
  in kB      -1.48238    -1.48238     0.50716     0.00000    -0.00000     0.00000
  external pressure =       -0.82 kB  Pullay stress =        0.00 kB
 VOLUME and BASIS-vectors are now :
 -----------------------------------------------------------------------------
  energy-cutoff  :      600.00
  volume of cell :      157.47
      direct lattice vectors                 reciprocal lattice vectors
    -2.057853413  3.564306666  0.000000000    -0.242971631  0.140279737  0.031052933
     2.057853413  3.564306666  0.000000000     0.242971631  0.140279737 -0.062105866
    -2.057853413 -1.188102222-10.734359080     0.000000000  0.000000000 -0.093158799
  length of vectors
     4.115706826  4.115706826 10.994217227     0.282272745  0.287351277  0.093158799

VASP's OUTCAR for NaZn4As3, relaxed in r2SCAN+D4
  FREE ENERGIE OF THE ION-ELECTRON SYSTEM (eV)
  ---------------------------------------------------
  free  energy   TOTEN  =       -87.0246094601 eV
  energy  without entropy=      -87.0246094601  energy(sigma->0) =      -87.02460946
  Edisp (eV):   -0.82659
  in kB       1.15775     1.15775     1.90963    -0.00000     0.00000     0.00000
  external pressure =        1.41 kB  Pullay stress =        0.00 kB
 VOLUME and BASIS-vectors are now :
 -----------------------------------------------------------------------------
  energy-cutoff  :      600.00
  volume of cell :      158.80
      direct lattice vectors                 reciprocal lattice vectors
    -2.060113227  3.568220778  0.000000000    -0.242705106  0.140125859 -0.061721206
     2.060113227  3.568220778  0.000000000     0.242705106  0.140125859  0.030860603
     2.060113227 -1.189406926-10.801257935     0.000000000  0.000000000 -0.092581809
  length of vectors
     4.120226453  4.120226453 11.060105258     0.286967824  0.281945743  0.092581809

VASP's OUTCAR for Na4Zn3Se5, relaxed in r2SCAN
  FREE ENERGIE OF THE ION-ELECTRON SYSTEM (eV)
  ---------------------------------------------------
  free  energy   TOTEN  =      -501.8340450017 eV
  energy  without entropy=     -501.8340450017  energy(sigma->0) =     -501.83404500
  in kB        1.0611845     -6.0703718      1.2470447      0.0000000      0.0000000      0.0000000
  external PRESSURE =      -1.2540475 kB  Pullay stress =       0.0000000 kB
 VOLUME and BASIS-vectors are now :
 -----------------------------------------------------------------------------
  energy-cutoff  :      600.00
  volume of cell :     1082.38
      direct lattice vectors                 reciprocal lattice vectors
     0.000000000 -4.120750220  0.000000000     0.000000000 -0.242674257  0.000000000
   -13.617871737  0.000000000  0.000000000    -0.073432914  0.000000000  0.000000000
     0.000000000  0.000000000-19.288353173     0.000000000  0.000000000 -0.051844758
  length of vectors
     4.120750220 13.617871737 19.288353173     0.242674257  0.073432914  0.051844758

VASP's OUTCAR for Na4Zn3Se5, relaxed in r2SCAN+D3(BJ)
  FREE ENERGIE OF THE ION-ELECTRON SYSTEM (eV)
  ---------------------------------------------------
  free  energy   TOTEN  =      -508.7637229486 eV
  energy  without entropy=     -508.7637229486  energy(sigma->0) =     -508.76372295
 Edisp (eV)   -7.01360
  in kB       1.38390    -6.20125     1.42154    -0.00000     0.00000     0.00000
  external pressure =       -1.13 kB  Pullay stress =        0.00 kB
 VOLUME and BASIS-vectors are now :
 -----------------------------------------------------------------------------
  energy-cutoff  :      600.00
  volume of cell :     1052.43
      direct lattice vectors                 reciprocal lattice vectors
     0.000000000 -4.097738941  0.000000000     0.000000000 -0.244037020  0.000000000
   -13.458493594  0.000000000  0.000000000    -0.074302521  0.000000000  0.000000000
     0.000000000  0.000000000-19.083265790     0.000000000  0.000000000 -0.052401932
  length of vectors
     4.097738941 13.458493594 19.083265790     0.244037020  0.074302521  0.052401932

VASP's OUTCAR for Na4Zn3Se5, relaxed in r2SCAN+D4
  FREE ENERGIE OF THE ION-ELECTRON SYSTEM (eV)
  ---------------------------------------------------
  free  energy   TOTEN  =      -505.3397570505 eV
  energy  without entropy=     -505.3397570505  energy(sigma->0) =     -505.33975705
  Edisp (eV):   -3.51994
  in kB       0.99780    -6.27365     1.14650     0.00000     0.00000     0.00000
  external pressure =       -1.38 kB  Pullay stress =        0.00 kB
 VOLUME and BASIS-vectors are now :
 -----------------------------------------------------------------------------
  energy-cutoff  :      600.00
  volume of cell :     1068.11
      direct lattice vectors                 reciprocal lattice vectors
     0.000000000 -4.109827909  0.000000000     0.000000000 -0.243319191  0.000000000
   -13.543276132  0.000000000  0.000000000    -0.073837378  0.000000000  0.000000000
     0.000000000  0.000000000-19.189630848     0.000000000  0.000000000 -0.052111477
  length of vectors
     4.109827909 13.543276132 19.189630848     0.243319191  0.073837378  0.052111477

VASP's OUTCAR for Na2ZnSe2, relaxed in r2SCAN
  FREE ENERGIE OF THE ION-ELECTRON SYSTEM (eV)
  ---------------------------------------------------
  free  energy   TOTEN  =      -100.4502036159 eV
  energy  without entropy=     -100.4502036159  energy(sigma->0) =     -100.45020362
  in kB        0.4346189      0.4598647      0.4635984     -0.0000000      0.0000000      0.0000000
  external PRESSURE =       0.4526940 kB  Pullay stress =       0.0000000 kB
 VOLUME and BASIS-vectors are now :
 -----------------------------------------------------------------------------
  energy-cutoff  :      600.00
  volume of cell :      234.66
      direct lattice vectors                 reciprocal lattice vectors
     0.000000000  0.000000000  6.093787168    -0.000000000 -0.085463505  0.164101563
     6.581988229 -0.000000000  0.000000000     0.151929776  0.085463505  0.000000000
    -3.290994114  5.850450445  3.046893584     0.000000000  0.170927010  0.000000000
  length of vectors
     6.093787168  6.581988229  7.371700833     0.185022522  0.174317720  0.170927010

VASP's OUTCAR for Na2ZnSe2, relaxed in r2SCAN+D3(BJ)
  FREE ENERGIE OF THE ION-ELECTRON SYSTEM (eV)
  ---------------------------------------------------
  free  energy   TOTEN  =      -101.8097826142 eV
  energy  without entropy=     -101.8097826142  energy(sigma->0) =     -101.80978261
 Edisp (eV)   -1.38170
  in kB       0.36505     0.51319     0.38776    -0.00000     0.00000     0.00000
  external pressure =        0.42 kB  Pullay stress =        0.00 kB
 VOLUME and BASIS-vectors are now :
 -----------------------------------------------------------------------------
  energy-cutoff  :      600.00
  volume of cell :      227.45
      direct lattice vectors                 reciprocal lattice vectors
     0.000000000  0.000000000  6.007728473    -0.000000000 -0.086126642  0.166452263
     6.521399178 -0.000000000  0.000000000     0.153341326  0.086126642  0.000000000
    -3.260699589  5.805404534  3.003864236     0.000000000  0.172253285  0.000000000
  length of vectors
     6.007728473  6.521399178  7.304661797     0.187414392  0.175873139  0.172253285

VASP's OUTCAR for Na2ZnSe2, relaxed in r2SCAN+D4
  FREE ENERGIE OF THE ION-ELECTRON SYSTEM (eV)
  ---------------------------------------------------
  free  energy   TOTEN  =      -101.0714009554 eV
  energy  without entropy=     -101.0714009554  energy(sigma->0) =     -101.07140096
  Edisp (eV):   -0.62538
  in kB       0.29186     0.38491     0.30513    -0.00000     0.00000     0.00000
  external pressure =        0.33 kB  Pullay stress =        0.00 kB
 VOLUME and BASIS-vectors are now :
 -----------------------------------------------------------------------------
  energy-cutoff  :      600.00
  volume of cell :      231.55
      direct lattice vectors                 reciprocal lattice vectors
     0.000000000  0.000000000  6.057508371    -0.000000000 -0.085732972  0.165084378
     6.554358247 -0.000000000  0.000000000     0.152570238  0.085732972  0.000000000
    -3.277179124  5.832061896  3.028754185     0.000000000  0.171465944  0.000000000
  length of vectors
     6.057508371  6.554358247  7.343446118     0.186018801  0.175008057  0.171465944
